# More states and competing phases in DFT: BaZn3Au5

DFT here is VASP in r²SCAN+rVV10.

S253, as DFT relaxed it:
P-1; a 5.438, b 7.359, c 9.346, α 78.8, β 81.7, γ 86.3
Ba 2i 0.793 0.291 0.749
Zn 2i 0.264 0.636 0.664
Zn 2i 0.458 0.225 0.139
Zn 2i 0.030 0.791 0.872
Au 2i 0.652 0.013 0.356
Au 2i 0.868 0.856 0.617
Au 2i 0.333 0.361 0.539
Au 2i 0.736 0.532 0.060
Au 2i 0.266 0.064 0.940
Ba has 17 neighbours at 3.30–3.96 Å; Zn has 9 to 12 neighbours at 2.51–4.01 Å; Au has 8 or 11 neighbours at 2.51–4.13 Å.

The relaxation of S253 on the coarser k-mesh, printed by the script:
step   energy/eV  volume/Å³  force/(eV/Å)  pressure/GPa  cycles
   1  -607.53788    358.065         0.269         1.164      20
   2  -607.59723    362.305        0.0622         -0.06      15
   3  -607.60084    362.747        0.0315          0.02      20
   4  -607.60234     362.61        0.0179         0.067      13
   5  -607.60254    362.839          0.01         0.033      18

VASP's OSZICAR for S253, on the final 6×5×4 k-mesh:
       N       E                     dE             d eps       ncg     rms          rms(c)
DAV:   1    -0.608292183870E+03   -0.60829E+03   -0.81996E+00 32944   0.334E+01    0.614E+00
DAV:   2    -0.607558166243E+03    0.73402E+00   -0.28844E+00 36856   0.356E+01    0.873E+00
DAV:   3    -0.607612267893E+03   -0.54102E-01   -0.79178E-01 38016   0.779E+00    0.858E+00
DAV:   4    -0.607618766593E+03   -0.64987E-02   -0.35315E-02 37024   0.137E+00    0.848E+00
DAV:   5    -0.607622076360E+03   -0.33098E-02   -0.28148E-02 35944   0.506E+00    0.948E+00
DAV:   6    -0.607784014590E+03   -0.16194E+00   -0.10673E+00 34288   0.182E+01    0.917E+00
DAV:   7    -0.607724854304E+03    0.59160E-01   -0.19547E-01 38256   0.668E+00    0.110E+01
DAV:   8    -0.607648427220E+03    0.76427E-01   -0.74394E-02 35248   0.515E+00    0.821E+00
DAV:   9    -0.607611280115E+03    0.37147E-01   -0.59653E-02 36720   0.364E+00    0.530E+00
DAV:  10    -0.607608732585E+03    0.25475E-02   -0.20614E-02 36816   0.173E+00    0.432E+00
DAV:  11    -0.607606898378E+03    0.18342E-02   -0.26573E-03 34872   0.526E-01    0.417E+00
DAV:  12    -0.607603482171E+03    0.34162E-02   -0.12176E-03 33696   0.474E-01    0.378E+00
DAV:  13    -0.607591341065E+03    0.12141E-01   -0.18947E-02 35208   0.251E+00    0.206E+00
DAV:  14    -0.607590224164E+03    0.11169E-02   -0.86555E-03 38424   0.119E+00    0.141E+00
DAV:  15    -0.607590441342E+03   -0.21718E-03   -0.17908E-03 35008   0.388E-01    0.121E+00
DAV:  16    -0.607590532227E+03   -0.90885E-04   -0.17786E-04 26192   0.200E-01    0.122E+00
DAV:  17    -0.607590050190E+03    0.48204E-03   -0.33136E-04 34072   0.386E-01    0.102E+00
DAV:  18    -0.607589258748E+03    0.79144E-03   -0.35921E-03 35168   0.107E+00    0.293E-01
DAV:  19    -0.607589378211E+03   -0.11946E-03   -0.10046E-03 36616   0.246E-01    0.178E-01
DAV:  20    -0.607589383533E+03   -0.53219E-05   -0.54277E-05 25616   0.631E-02    0.145E-01
DAV:  21    -0.607589383900E+03   -0.36727E-06   -0.45672E-06 13920   0.276E-02
   1 F= -.60758938E+03 E0= -.60757723E+03  d E =-.243016E-01

S268, as DFT relaxed it:
Pmma; a 10.701, b 4.424, c 7.444, α 90.0, β 90.0, γ 90.0
Ba 2a 0.000 0.000 0.000
Zn 4j 0.883 0.500 0.344
Zn 2e 0.750 0.000 0.648
Au 2c 0.000 0.000 0.500
Au 2f 0.750 0.500 0.037
Au 4j 0.880 0.500 0.704
Au 2e 0.250 0.000 0.705
Ba has 20 neighbours at 3.38–4.42 Å; Zn has 9 or 10 neighbours at 2.56–3.75 Å; Au has 10 to 14 neighbours at 2.56–3.72 Å.

The relaxation of S268 on the coarser k-mesh, printed by the script:
step   energy/eV  volume/Å³  force/(eV/Å)  pressure/GPa  cycles
   1  -607.27223    347.697        0.1572         1.312      17
   2  -607.34027    352.503        0.0176         0.166      15
   3   -607.3412    353.271        0.0111         -0.08      18
   4   -607.3416     353.04        0.0085         0.219      18
   5   -607.3414    353.369        0.0103         0.057      18
   6   -607.3413    353.649        0.0068        -0.203      18
   7  -607.34149    353.387        0.0064        -0.267      16
   8  -607.32799    349.625        0.0437         1.011      16
   9  -607.34123    352.611        0.0084          0.12      14
  10  -607.34147    352.847        0.0028         0.148      19
  11  -607.33049    356.488        0.0444        -0.922      15
  12  -607.34152    353.313         0.002         0.055      15
  13  -607.22526    353.313        0.0865        -0.184      11
  14  -607.24621    352.166        0.0166         0.065      15
  15  -607.24684    352.332         0.006         0.162      18
  16  -607.24628    353.042        0.0068         -0.15      20
  17  -607.24673    352.701        0.0014        -0.118      17
  18   -607.2468    352.551        0.0014         0.092      21
  19  -607.24676    352.617        0.0005        -0.116      20
  20  -607.31881    352.332        0.1035         0.108      11
  21  -607.34062    352.926        0.0336         0.128      12
  22  -607.34143    353.382        0.0071        -0.015      17
  23  -607.22528    353.382        0.0814        -0.211      11
  24  -607.24625    352.131        0.0156         0.087      14
  25  -607.24683    352.362         0.005         0.032      17

VASP's OSZICAR for S268, on the final 8×5×3 k-mesh:
       N       E                     dE             d eps       ncg     rms          rms(c)
DAV:   1    -0.607633875153E+03   -0.60763E+03   -0.74462E+00 16830   0.344E+01    0.160E+01
DAV:   2    -0.607253577843E+03    0.38030E+00   -0.14916E+00 16965   0.228E+01    0.839E+00
DAV:   3    -0.607269525672E+03   -0.15948E-01   -0.38754E-01 17625   0.644E+00    0.187E+00
DAV:   4    -0.607264652547E+03    0.48731E-02   -0.54566E-02 17205   0.445E+00    0.879E-01
DAV:   5    -0.607265351241E+03   -0.69869E-03   -0.93182E-03 16905   0.220E+00    0.147E-01
DAV:   6    -0.607265388586E+03   -0.37345E-04   -0.23082E-03 16395   0.105E+00    0.740E-02
DAV:   7    -0.607265419024E+03   -0.30439E-04   -0.60397E-04 14745   0.410E-01    0.523E-02
DAV:   8    -0.607265426595E+03   -0.75706E-05   -0.22009E-04 12960   0.332E-01    0.184E-02
DAV:   9    -0.607265427685E+03   -0.10902E-05   -0.70551E-05  9195   0.223E-01    0.768E-03
DAV:  10    -0.607265428795E+03   -0.11096E-05   -0.39688E-05  9885   0.652E-02
   1 F= -.60726543E+03 E0= -.60724681E+03  d E =-.372471E-01

S454, as DFT relaxed it:
P1; a 5.442, b 7.380, c 9.293, α 78.8, β 82.5, γ 87.8
Ba 0.279 0.469 0.216
Ba 0.692 0.866 0.716
Zn 0.742 0.825 0.131
Zn 0.151 0.189 0.833
Zn 0.962 0.401 0.606
Zn 0.031 0.963 0.329
Zn 0.522 0.976 0.342
Zn 0.468 0.390 0.598
Au 0.360 0.050 0.084
Au 0.811 0.545 0.018
Au 0.233 0.713 0.508
Au 0.759 0.244 0.412
Au 0.756 0.647 0.407
Au 0.224 0.112 0.541
Au 0.139 0.842 0.926
Au 0.652 0.305 0.847
Au 0.222 0.539 0.805
Au 0.849 0.171 0.110
Ba has 14 neighbours at 3.23–3.87 Å; Zn has 8 to 11 neighbours at 2.49–4.00 Å; Au has 8 to 11 neighbours at 2.49–4.12 Å.

The relaxation of S454 on the coarser k-mesh, printed by the script:
step   energy/eV  volume/Å³  force/(eV/Å)  pressure/GPa  cycles
   1  -607.51544    358.117        0.2874         1.424      22
   2  -607.56829    363.831        0.0452        -0.365      15
   3  -607.57267    362.809        0.0244         -0.01      14
   4   -607.5732    362.644        0.0096         0.109      14
   5  -607.57319     362.92        0.0068         0.126      16
   6  -607.56195    365.754        0.0555        -0.739      15
   7  -607.57288    363.313        0.0061        -0.201      13
   8  -607.57413    363.064        0.0332        -3.471      21
   9  -607.57316    363.064         0.005        -0.133      11
  10   -607.5733    362.543        0.0069         0.203      18
  11  -607.57334    362.859        0.0048         0.014      16

VASP's OSZICAR for S454, on the final 6×5×4 k-mesh:
       N       E                     dE             d eps       ncg     rms          rms(c)
DAV:   1    -0.608721758843E+03   -0.60872E+03   -0.10630E+01 31280   0.598E+01    0.622E+00
DAV:   2    -0.607460274670E+03    0.12615E+01   -0.37439E+00 35210   0.642E+01    0.813E+00
DAV:   3    -0.607557948284E+03   -0.97674E-01   -0.14699E+00 37890   0.111E+01    0.791E+00
DAV:   4    -0.607561373531E+03   -0.34252E-02   -0.99746E-02 33200   0.401E+00    0.654E+00
DAV:   5    -0.607557378275E+03    0.39953E-02   -0.22828E-01 34070   0.173E+01    0.195E+00
DAV:   6    -0.607538911925E+03    0.18466E-01   -0.73944E-02 31300   0.103E+01    0.116E+00
DAV:   7    -0.607538373377E+03    0.53855E-03   -0.20348E-02 35610   0.364E+00    0.904E-01
DAV:   8    -0.607538795621E+03   -0.42224E-03   -0.81624E-03 37750   0.135E+00    0.633E-01
DAV:   9    -0.607538644920E+03    0.15070E-03   -0.61958E-03 33000   0.251E+00    0.323E-01
DAV:  10    -0.607538561451E+03    0.83469E-04   -0.12617E-03 32980   0.115E+00    0.233E-01
DAV:  11    -0.607538630152E+03   -0.68701E-04   -0.67093E-04 39940   0.342E-01    0.746E-02
DAV:  12    -0.607538649881E+03   -0.19729E-04   -0.17752E-04 26420   0.285E-01    0.454E-02
DAV:  13    -0.607538653878E+03   -0.39966E-05   -0.28963E-05 17640   0.670E-02
   1 F= -.60753865E+03 E0= -.60752579E+03  d E =-.257265E-01

S477, as DFT relaxed it:
P1; a 5.494, b 7.797, c 24.926, α 94.2, β 94.3, γ 90.7
Ba 0.971 0.454 0.671
Ba 0.494 0.995 0.832
Ba 0.065 0.553 0.324
Ba 0.423 0.869 0.504
Ba 0.019 0.532 0.996
Ba 0.553 0.060 0.161
Zn 0.265 0.912 0.959
Zn 0.236 0.384 0.872
Zn 0.762 0.909 0.959
Zn 0.227 0.079 0.704
Zn 0.713 0.079 0.704
Zn 0.745 0.610 0.791
Zn 0.203 0.837 0.628
Zn 0.171 0.320 0.545
Zn 0.709 0.832 0.630
Zn 0.613 0.177 0.373
Zn 0.962 0.468 0.463
Zn 0.675 0.329 0.542
Zn 0.567 0.829 0.360
Zn 0.324 0.004 0.288
Zn 0.298 0.468 0.199
Zn 0.281 0.158 0.033
Zn 0.773 0.154 0.034
Zn 0.811 0.680 0.120
Au 0.740 0.394 0.865
Au 0.243 0.599 0.798
Au 0.982 0.746 0.882
Au 0.508 0.237 0.948
Au 0.487 0.657 0.914
Au 0.976 0.836 0.739
Au 0.472 0.753 0.713
Au 0.003 0.159 0.925
Au 0.496 0.333 0.750
Au 0.003 0.237 0.782
Au 0.180 0.006 0.384
Au 0.589 0.516 0.390
Au 0.929 0.640 0.556
Au 0.448 0.162 0.617
Au 0.443 0.560 0.599
Au 0.897 0.781 0.440
Au 0.934 0.081 0.590
Au 0.373 0.295 0.455
Au 0.880 0.135 0.465
Au 0.826 0.006 0.295
Au 0.793 0.476 0.197
Au 0.301 0.669 0.123
Au 0.050 0.819 0.210
Au 0.546 0.322 0.280
Au 0.533 0.718 0.254
Au 0.038 0.908 0.066
Au 0.535 0.825 0.043
Au 0.078 0.196 0.225
Au 0.556 0.406 0.079
Au 0.058 0.309 0.113
Ba has 13 to 20 neighbours at 3.20–3.87 Å; Zn has 8 to 11 neighbours at 2.54–4.02 Å; Au has 7 to 12 neighbours at 2.54–3.88 Å.

The relaxation of S477 on the coarser k-mesh, printed by the script:
step    energy/eV  volume/Å³  force/(eV/Å)  pressure/GPa  cycles
   1  -1821.92483   1052.296        0.2754         1.449      32
   2  -1822.03456   1066.637        0.0778        -0.265      20
   3  -1822.04438   1063.956        0.0447        -0.082      17
   4  -1822.04639   1062.071        0.0205         0.565      17
   5   -1822.0462   1064.128        0.0191         0.238      19
   6  -1822.04637   1062.071         0.019        -0.037      85
   7  -1822.04679   1061.744        0.0139         0.036      21

VASP's OSZICAR for S477, on the final 6×5×2 k-mesh:
DAV:  27    -0.182353709711E+04    0.12077E+01   -0.17265E+00 55860   0.122E+01    0.924E+01
DAV:  28    -0.182262756400E+04    0.90953E+00   -0.12361E+00 54696   0.120E+01    0.864E+01
DAV:  29    -0.182202816377E+04    0.59940E+00   -0.19060E+00 54792   0.184E+01    0.832E+01
DAV:  30    -0.182206237498E+04   -0.34211E-01   -0.12446E+00 57360   0.757E+00    0.823E+01
DAV:  31    -0.182208238047E+04   -0.20005E-01   -0.24773E-01 53076   0.368E+00    0.822E+01
DAV:  32    -0.182208562410E+04   -0.32436E-02   -0.20653E-02 48912   0.104E+00    0.821E+01
DAV:  33    -0.182208779503E+04   -0.21709E-02   -0.38802E-03 49308   0.447E-01    0.821E+01
DAV:  34    -0.182206624975E+04    0.21545E-01   -0.37535E-02 48612   0.384E+00    0.807E+01
DAV:  35    -0.182204708302E+04    0.19167E-01   -0.55323E-02 53640   0.451E+00    0.792E+01
DAV:  36    -0.182204800249E+04   -0.91947E-03   -0.19565E-02 60408   0.966E-01    0.790E+01
DAV:  37    -0.182204644909E+04    0.15534E-02   -0.31024E-03 48144   0.668E-01    0.788E+01
DAV:  38    -0.182203598757E+04    0.10462E-01   -0.19710E-02 47700   0.257E+00    0.769E+01
DAV:  39    -0.182202143584E+04    0.14552E-01   -0.10312E-01 50856   0.388E+00    0.724E+01
DAV:  40    -0.182201615146E+04    0.52844E-02   -0.12199E-01 56568   0.415E+00    0.681E+01
DAV:  41    -0.182201972306E+04   -0.35716E-02   -0.10371E-01 52776   0.509E+00    0.663E+01
DAV:  42    -0.182203249035E+04   -0.12767E-01   -0.17145E-01 47112   0.786E+00    0.650E+01
DAV:  43    -0.182210606890E+04   -0.73579E-01   -0.26156E-01 48156   0.103E+01    0.630E+01
DAV:  44    -0.182207818310E+04    0.27886E-01   -0.27758E-01 57876   0.482E+00    0.624E+01
DAV:  45    -0.182197149661E+04    0.10669E+00   -0.18549E-01 49008   0.735E+00    0.620E+01
DAV:  46    -0.182197061697E+04    0.87963E-03   -0.10821E-01 59916   0.329E+00    0.620E+01
DAV:  47    -0.182604305633E+04   -0.40724E+01   -0.13527E+01 45660   0.788E+01    0.677E+01
DAV:  48    -0.182533145264E+04    0.71160E+00   -0.53339E+00 50808   0.211E+01    0.683E+01
DAV:  49    -0.182263154004E+04    0.26999E+01   -0.62615E+00 40944   0.493E+01    0.653E+01
DAV:  50    -0.182306374393E+04   -0.43220E+00   -0.21501E+00 56088   0.149E+01    0.647E+01
DAV:  51    -0.182280579488E+04    0.25795E+00   -0.40156E-01 52308   0.627E+00    0.639E+01
DAV:  52    -0.183042711194E+04   -0.76213E+01   -0.45857E+01 40824   0.126E+02    0.609E+01
DAV:  53    -0.182698937306E+04    0.34377E+01   -0.13170E+01 53304   0.288E+01    0.582E+01
DAV:  54    -0.182434433473E+04    0.26450E+01   -0.31428E+00 53472   0.181E+01    0.574E+01
DAV:  55    -0.182276270905E+04    0.15816E+01   -0.41562E+00 53448   0.253E+01    0.574E+01
DAV:  56    -0.182286371078E+04   -0.10100E+00   -0.18967E+00 56076   0.785E+00    0.570E+01
DAV:  57    -0.182893844657E+04   -0.60747E+01   -0.21687E+01 40572   0.104E+02    0.591E+01
DAV:  58    -0.183119201009E+04   -0.22536E+01   -0.21449E+01 53100   0.532E+01    0.565E+01
DAV:  59    -0.182824623152E+04    0.29458E+01   -0.45647E+00 53292   0.205E+01    0.558E+01
DAV:  60    -0.182705238089E+04    0.11939E+01   -0.12764E+00 53652   0.118E+01    0.558E+01
DAV:  61    -0.182697260481E+04    0.79776E-01   -0.29772E-01 56580   0.279E+00    0.552E+01
DAV:  62    -0.182868751674E+04   -0.17149E+01   -0.50643E+01 48408   0.909E+01    0.552E+01
DAV:  63    -0.182339287557E+04    0.52946E+01   -0.13122E+01 43152   0.731E+01    0.475E+01
DAV:  64    -0.182393475778E+04   -0.54188E+00   -0.49838E+00 58584   0.171E+01    0.442E+01
DAV:  65    -0.182405319654E+04   -0.11844E+00   -0.13628E+00 48504   0.204E+01    0.411E+01
DAV:  66    -0.182379230047E+04    0.26090E+00   -0.44618E+00 51252   0.297E+01    0.334E+01
DAV:  67    -0.182300333406E+04    0.78897E+00   -0.36207E+00 50844   0.299E+01    0.257E+01
DAV:  68    -0.182262348411E+04    0.37985E+00   -0.20623E+00 55116   0.137E+01    0.211E+01
DAV:  69    -0.182214568483E+04    0.47780E+00   -0.17564E+00 53568   0.203E+01    0.141E+01
DAV:  70    -0.182193509020E+04    0.21059E+00   -0.14151E+00 52920   0.147E+01    0.809E+00
DAV:  71    -0.182195518785E+04   -0.20098E-01   -0.83742E-01 53628   0.123E+01    0.554E+00
DAV:  72    -0.182194445420E+04    0.10734E-01   -0.30430E-01 50676   0.932E+00    0.375E+00
DAV:  73    -0.182193239616E+04    0.12058E-01   -0.11553E-01 52668   0.503E+00    0.160E+00
DAV:  74    -0.182193094077E+04    0.14554E-02   -0.87092E-02 52632   0.321E+00    0.102E+00
DAV:  75    -0.182193321155E+04   -0.22708E-02   -0.31743E-02 55308   0.173E+00    0.846E-01
DAV:  76    -0.182193081792E+04    0.23936E-02   -0.12626E-02 45420   0.221E+00    0.729E-01
DAV:  77    -0.182193160509E+04   -0.78717E-03   -0.11100E-02 56460   0.142E+00    0.518E-01
DAV:  78    -0.182193073858E+04    0.86651E-03   -0.10671E-02 40440   0.183E+00    0.578E-01
DAV:  79    -0.182193079837E+04   -0.59792E-04   -0.33200E-03 56652   0.863E-01    0.507E-01
DAV:  80    -0.182193067404E+04    0.12434E-03   -0.15054E-03 52824   0.390E-01    0.414E-01
DAV:  81    -0.182193051808E+04    0.15596E-03   -0.37602E-04 40668   0.326E-01    0.326E-01
DAV:  82    -0.182193038282E+04    0.13526E-03   -0.55576E-04 47304   0.528E-01    0.182E-01
DAV:  83    -0.182193033879E+04    0.44027E-04   -0.32901E-04 31236   0.190E-01    0.145E-01
DAV:  84    -0.182193031343E+04    0.25360E-04   -0.71727E-05 26352   0.138E-01    0.122E-01
DAV:  85    -0.182193030103E+04    0.12403E-04   -0.10546E-04 28728   0.120E-01
   1 F= -.18219303E+04 E0= -.18218867E+04  d E =-.871972E-01

S541, as DFT relaxed it:
P1; a 6.804, b 6.914, c 8.738, α 68.6, β 70.7, γ 87.2
Ba 0.875 0.336 0.121
Ba 0.386 0.845 0.613
Zn 0.391 0.090 0.148
Zn 0.890 0.564 0.402
Zn 0.544 0.898 0.935
Zn 0.319 0.661 0.295
Zn 0.665 0.367 0.782
Zn 0.942 0.025 0.861
Au 0.073 0.431 0.648
Au 0.419 0.506 0.006
Au 0.515 0.420 0.487
Au 0.693 0.835 0.196
Au 0.223 0.274 0.363
Au 0.300 0.202 0.850
Au 0.824 0.719 0.762
Au 0.121 0.794 0.074
Au 0.026 0.907 0.396
Au 0.800 0.144 0.591
Ba has 19 neighbours at 3.37–4.88 Å; Zn has 8 to 11 neighbours at 2.55–3.87 Å; Au has 10 or 11 neighbours at 2.55–4.14 Å.

The relaxation of S541 on the coarser k-mesh, printed by the script:
step   energy/eV  volume/Å³  force/(eV/Å)  pressure/GPa  cycles
   1  -607.32558    355.778        0.1721         1.147      15
   2  -607.35917    359.269        0.0285         0.074      14
   3  -607.35988    359.843         0.013         0.307      13
   4  -607.35373    361.983         0.048        -0.467      14
   5  -607.35929    360.484        0.0064        -0.246      14
   6  -607.35981    360.188        0.0043        -0.086      22
   7  -607.35989    359.991        0.0074         0.053      19

VASP's OSZICAR for S541, on the final 5×5×5 k-mesh:
       N       E                     dE             d eps       ncg     rms          rms(c)
DAV:   1    -0.608727105518E+03   -0.60873E+03   -0.13804E+01 32048   0.682E+01    0.548E+00
DAV:   2    -0.607182229365E+03    0.15449E+01   -0.47698E+00 32824   0.801E+01    0.892E+00
DAV:   3    -0.607320078390E+03   -0.13785E+00   -0.20006E+00 39296   0.125E+01    0.775E+00
DAV:   4    -0.607342637033E+03   -0.22559E-01   -0.29095E-01 33480   0.117E+01    0.398E+00
DAV:   5    -0.607311551503E+03    0.31086E-01   -0.19390E-01 32600   0.165E+01    0.116E+00
DAV:   6    -0.607307244773E+03    0.43067E-02   -0.56293E-02 37728   0.631E+00    0.892E-01
DAV:   7    -0.607306469555E+03    0.77522E-03   -0.14558E-02 36488   0.166E+00    0.552E-01
DAV:   8    -0.607306338606E+03    0.13095E-03   -0.64488E-03 34248   0.202E+00    0.466E-01
DAV:   9    -0.607305749840E+03    0.58877E-03   -0.27011E-03 36072   0.121E+00    0.196E-01
DAV:  10    -0.607305794662E+03   -0.44822E-04   -0.10995E-03 35688   0.447E-01    0.947E-02
DAV:  11    -0.607305813169E+03   -0.18508E-04   -0.19625E-04 27896   0.202E-01    0.856E-02
DAV:  12    -0.607305815164E+03   -0.19947E-05   -0.31530E-05 17160   0.109E-01
   1 F= -.60730582E+03 E0= -.60729242E+03  d E =-.267964E-01

S564, as DFT relaxed it:
P1; a 9.217, b 10.701, c 12.747, α 110.4, β 92.4, γ 111.0
Ba 0.422 0.776 0.866
Ba 0.728 0.273 0.702
Ba 0.125 0.757 0.188
Ba 0.377 0.267 0.042
Ba 0.790 0.790 0.520
Ba 0.055 0.307 0.384
Zn 0.863 0.877 0.837
Zn 0.279 0.169 0.721
Zn 0.011 0.377 0.986
Zn 0.133 0.673 0.580
Zn 0.960 0.658 0.740
Zn 0.182 0.384 0.821
Zn 0.816 0.874 0.243
Zn 0.960 0.170 0.063
Zn 0.681 0.396 0.322
Zn 0.795 0.659 0.907
Zn 0.622 0.654 0.065
Zn 0.853 0.396 0.161
Zn 0.445 0.873 0.598
Zn 0.616 0.176 0.391
Zn 0.352 0.398 0.657
Zn 0.467 0.666 0.244
Zn 0.291 0.660 0.402
Zn 0.527 0.408 0.500
Au 0.777 0.904 0.040
Au 0.099 0.868 0.947
Au 0.110 0.484 0.669
Au 0.315 0.569 0.029
Au 0.041 0.568 0.897
Au 0.495 0.448 0.858
Au 0.789 0.059 0.443
Au 0.010 0.137 0.834
Au 0.045 0.181 0.613
Au 0.547 0.882 0.185
Au 0.467 0.914 0.405
Au 0.066 0.006 0.389
Au 0.768 0.471 0.998
Au 0.983 0.592 0.366
Au 0.721 0.596 0.232
Au 0.164 0.451 0.194
Au 0.450 0.070 0.797
Au 0.692 0.154 0.180
Au 0.710 0.177 0.962
Au 0.190 0.888 0.514
Au 0.124 0.913 0.738
Au 0.684 0.960 0.749
Au 0.445 0.485 0.335
Au 0.652 0.605 0.704
Au 0.389 0.601 0.572
Au 0.831 0.468 0.531
Au 0.080 0.051 0.169
Au 0.378 0.161 0.521
Au 0.364 0.195 0.308
Au 0.365 0.992 0.101
Ba has 13 to 17 neighbours at 3.22–3.86 Å; Zn has 8 to 12 neighbours at 2.50–4.06 Å; Au has 7 to 11 neighbours at 2.50–4.19 Å.

The relaxation of S564 on the coarser k-mesh, printed by the script:
step    energy/eV  volume/Å³  force/(eV/Å)  pressure/GPa  cycles
   1  -1822.37182   1067.429        0.2344         1.098      15
   2  -1822.49469   1076.824        0.1063         0.283      17
   3  -1822.50414   1080.968        0.0888        -0.113      18
   4  -1822.51515   1080.433         0.018        -0.025      16

VASP's OSZICAR for S564, on the final 4×4×3 k-mesh:
       N       E                     dE             d eps       ncg     rms          rms(c)
DAV:   1    -0.182391037150E+04   -0.18239E+04   -0.18809E+01 40944   0.444E+01    0.149E+01
DAV:   2    -0.182227715727E+04    0.16332E+01   -0.69823E+00 38232   0.464E+01    0.131E+01
DAV:   3    -0.182252767566E+04   -0.25052E+00   -0.34061E+00 44280   0.140E+01    0.155E+01
DAV:   4    -0.182266942835E+04   -0.14175E+00   -0.50595E-01 47412   0.619E+00    0.226E+01
DAV:   5    -0.182251629323E+04    0.15314E+00   -0.11134E+00 40968   0.113E+01    0.531E+00
DAV:   6    -0.182252311290E+04   -0.68197E-02   -0.14028E-01 45312   0.315E+00    0.238E+00
DAV:   7    -0.182252373413E+04   -0.62123E-03   -0.18510E-02 39744   0.118E+00    0.230E+00
DAV:   8    -0.182252297413E+04    0.76000E-03   -0.38774E-03 43440   0.104E+00    0.187E+00
DAV:   9    -0.182252118976E+04    0.17844E-02   -0.40135E-03 45396   0.795E-01    0.915E-01
DAV:  10    -0.182252082270E+04    0.36706E-03   -0.39692E-03 45648   0.619E-01    0.331E-01
DAV:  11    -0.182252091168E+04   -0.88973E-04   -0.84996E-04 42060   0.226E-01    0.272E-01
DAV:  12    -0.182252091943E+04   -0.77527E-05   -0.54215E-05 19248   0.816E-02
   1 F= -.18225209E+04 E0= -.18224771E+04  d E =-.876458E-01

S603, as DFT relaxed it:
Pna21; a 9.456, b 9.201, c 8.241, α 90.0, β 90.0, γ 90.0
Ba 4a 0.259 0.066 0.190
Zn 4a 0.331 0.933 0.603
Zn 4a 0.935 0.872 0.092
Zn 4a 0.928 0.379 0.815
Au 4a 0.091 0.927 0.821
Au 4a 0.830 0.753 0.356
Au 4a 0.424 0.849 0.883
Au 4a 0.579 0.644 0.491
Au 4a 0.176 0.721 0.049
Ba has 18 neighbours at 3.31–3.77 Å; Zn has 8 or 9 neighbours at 2.56–3.95 Å; Au has 9 to 11 neighbours at 2.56–3.77 Å.

The relaxation of S603 on the coarser k-mesh, printed by the script:
step    energy/eV  volume/Å³  force/(eV/Å)  pressure/GPa  cycles
   1  -1214.43711    704.448        0.1548         2.615      20
   2  -1214.54539    716.225        0.0788        -0.221      16
   3  -1214.57568    716.099        0.0295         0.211      14
   4   -1214.5771    716.996        0.0145         -0.08      16

VASP's OSZICAR for S603, on the final 4×4×4 k-mesh:
       N       E                     dE             d eps       ncg     rms          rms(c)
DAV:   1    -0.121574408865E+04   -0.12157E+04   -0.19648E+01 29360   0.221E+01    0.999E+00
DAV:   2    -0.121457644227E+04    0.11676E+01   -0.45780E+00 28280   0.238E+01    0.116E+01
DAV:   3    -0.121461098930E+04   -0.34547E-01   -0.68609E-01 30632   0.874E+00    0.983E+00
DAV:   4    -0.121467855135E+04   -0.67562E-01   -0.57555E-01 25656   0.201E+01    0.211E+00
DAV:   5    -0.121458449398E+04    0.94057E-01   -0.25379E-01 27976   0.147E+01    0.884E-01
DAV:   6    -0.121458980096E+04   -0.53070E-02   -0.12541E-01 28464   0.356E+00    0.401E-01
DAV:   7    -0.121459261481E+04   -0.28138E-02   -0.22542E-02 29624   0.176E+00    0.313E-01
DAV:   8    -0.121459189266E+04    0.72216E-03   -0.91996E-03 25472   0.173E+00    0.210E-01
DAV:   9    -0.121459224961E+04   -0.35695E-03   -0.20463E-03 26960   0.884E-01    0.139E-01
DAV:  10    -0.121459221989E+04    0.29715E-04   -0.12247E-03 26368   0.420E-01    0.506E-02
DAV:  11    -0.121459221337E+04    0.65266E-05   -0.15570E-04 18528   0.206E-01    0.309E-02
DAV:  12    -0.121459222340E+04   -0.10037E-04   -0.11548E-04 14408   0.979E-02    0.201E-02
DAV:  13    -0.121459221870E+04    0.47008E-05   -0.32357E-05 12792   0.100E-01
   1 F= -.12145922E+04 E0= -.12145631E+04  d E =-.581558E-01

S675, as DFT relaxed it:
Pmc21; a 13.536, b 8.525, c 9.149, α 90.0, β 90.0, γ 90.0
Ba 2a 0.000 0.013 0.985
Ba 4c 0.333 0.991 0.010
Zn 2a 0.000 0.462 0.956
Zn 4c 0.166 0.157 0.248
Zn 4c 0.166 0.478 0.749
Zn 4c 0.331 0.533 0.041
Zn 2b 0.500 0.161 0.247
Zn 2b 0.500 0.479 0.742
Au 2a 0.000 0.677 0.725
Au 4c 0.176 0.329 0.016
Au 2a 0.000 0.668 0.191
Au 4c 0.168 0.860 0.248
Au 4c 0.156 0.673 0.981
Au 4c 0.332 0.678 0.769
Au 2b 0.500 0.330 0.013
Au 4c 0.335 0.666 0.306
Au 2b 0.500 0.865 0.256
Au 2b 0.500 0.673 0.982
Ba has 20 neighbours at 3.32–4.58 Å; Zn has 9 or 11 neighbours at 2.53–3.92 Å; Au has 10 to 13 neighbours at 2.53–3.88 Å.

The relaxation of S675 on the coarser k-mesh, printed by the script:
step    energy/eV  volume/Å³  force/(eV/Å)  pressure/GPa  cycles
   1  -1820.78043   1042.722        0.2271         1.324      19
   2  -1820.92226   1055.086        0.0454         0.082      14
   3  -1820.92822   1055.847        0.0092         0.065      18
   4  -1821.26951   1055.847        0.1181        -0.208      19
   5  -1821.32403   1054.499        0.0278          0.12      14
   6  -1821.32754   1055.727        0.0109         0.063      17

VASP's OSZICAR for S675, on the final 4×4×3 k-mesh:
       N       E                     dE             d eps       ncg     rms          rms(c)
DAV:   1    -0.182241317075E+04   -0.18224E+04   -0.22243E+01 29310   0.245E+01    0.140E+01
DAV:   2    -0.182135957851E+04    0.10536E+01   -0.44103E+00 30720   0.244E+01    0.155E+01
DAV:   3    -0.182139855676E+04   -0.38978E-01   -0.78407E-01 33285   0.693E+00    0.134E+01
DAV:   4    -0.182141802418E+04   -0.19467E-01   -0.40963E-01 28485   0.117E+01    0.266E+00
DAV:   5    -0.182136694166E+04    0.51083E-01   -0.19514E-01 28185   0.106E+01    0.124E+00
DAV:   6    -0.182137007028E+04   -0.31286E-02   -0.82112E-02 30840   0.238E+00    0.121E+00
DAV:   7    -0.182137048391E+04   -0.41364E-03   -0.18860E-02 29085   0.879E-01    0.879E-01
DAV:   8    -0.182137142729E+04   -0.94338E-03   -0.32727E-03 27465   0.114E+00    0.686E-01
DAV:   9    -0.182137062106E+04    0.80623E-03   -0.21770E-03 30015   0.677E-01    0.365E-01
DAV:  10    -0.182137024538E+04    0.37568E-03   -0.14436E-03 28080   0.497E-01    0.205E-01
DAV:  11    -0.182137028527E+04   -0.39891E-04   -0.42788E-04 25830   0.121E-01    0.173E-01
DAV:  12    -0.182137028330E+04    0.19784E-05   -0.46818E-05 13350   0.469E-02
   1 F= -.18213703E+04 E0= -.18213294E+04  d E =-.818063E-01

S823, as DFT relaxed it:
I41md; a 6.391, b 6.391, c 34.447, α 90.0, β 90.0, γ 90.0
Ba 4a 0.500 0.500 0.058
Ba 4a 0.000 0.500 0.306
Zn 4a 0.500 0.500 0.180
Zn 4a 0.000 0.500 0.429
Zn 4a 0.500 0.500 0.441
Zn 4a 0.500 0.500 0.262
Zn 4a 0.000 0.000 0.423
Zn 4a 0.000 0.000 0.266
Au 16c 0.231 0.762 0.475
Au 16c 0.236 0.735 0.139
Au 4a 0.500 0.500 0.334
Au 4a 0.000 0.000 0.341
Ba has 20 neighbours at 3.32–4.52 Å; Zn has 8 to 10 neighbours at 2.50–3.95 Å; Au has 9 to 11 neighbours at 2.50–3.67 Å.

The relaxation of S823 on the coarser k-mesh, printed by the script:
step    energy/eV  volume/Å³  force/(eV/Å)  pressure/GPa  cycles
   1  -1214.21909    693.851         0.283         1.167      20
   2  -1214.29491    703.219        0.0619         0.191      15
   3  -1214.29772    704.556        0.0221        -0.194      14
   4  -1214.30032    703.794        0.0101         0.551      20
   5   -1214.2946    705.256        0.0464        -0.057      16
   6  -1214.29962    704.893        0.0085        -0.166      17
   7  -1214.29982    704.659        0.0034        -0.261      19
   8  -1214.25644    697.432        0.1393          0.73      17
   9  -1214.29962    703.591        0.0121        -0.011      15

VASP's OSZICAR for S823, on the final 5×5×2 k-mesh:
       N       E                     dE             d eps       ncg     rms          rms(c)
DAV:   1    -0.122336326526E+04   -0.12234E+04   -0.56401E+01 20128   0.120E+02    0.178E+01
DAV:   2    -0.121332999684E+04    0.10033E+02   -0.36391E+01 18712   0.149E+02    0.150E+01
DAV:   3    -0.121421899096E+04   -0.88899E+00   -0.15837E+01 20960   0.262E+01    0.158E+01
DAV:   4    -0.121437545512E+04   -0.15646E+00   -0.16203E+00 19832   0.814E+00    0.139E+01
DAV:   5    -0.121422982624E+04    0.14563E+00   -0.77845E-01 19400   0.278E+01    0.869E+00
DAV:   6    -0.121429433927E+04   -0.64513E-01   -0.74110E-01 21280   0.113E+01    0.412E+00
DAV:   7    -0.121424398048E+04    0.50359E-01   -0.20190E-01 21376   0.773E+00    0.241E+00
DAV:   8    -0.121422350648E+04    0.20474E-01   -0.79473E-02 20456   0.545E+00    0.105E+00
DAV:   9    -0.121422696381E+04   -0.34573E-02   -0.42780E-02 20968   0.171E+00    0.631E-01
DAV:  10    -0.121422737841E+04   -0.41460E-03   -0.67641E-03 18544   0.717E-01    0.538E-01
DAV:  11    -0.121422750945E+04   -0.13103E-03   -0.11244E-03 14944   0.475E-01    0.483E-01
DAV:  12    -0.121422718907E+04    0.32038E-03   -0.17316E-03 19304   0.879E-01    0.138E-01
DAV:  13    -0.121422735153E+04   -0.16247E-03   -0.14206E-03 21808   0.443E-01    0.106E-01
DAV:  14    -0.121422723557E+04    0.11596E-03   -0.54748E-04 16800   0.434E-01    0.524E-02
DAV:  15    -0.121422724037E+04   -0.47950E-05   -0.72983E-05  9976   0.589E-02
   1 F= -.12142272E+04 E0= -.12141925E+04  d E =-.694837E-01

S7, as DFT relaxed it:
P21; a 5.437, b 8.050, c 8.061, α 90.0, β 92.6, γ 90.0
Ba 2a 0.743 0.011 0.240
Zn 2a 0.004 0.099 0.637
Zn 2a 0.006 0.376 0.126
Zn 2a 0.493 0.105 0.626
Au 2a 0.500 0.878 0.858
Au 2a 0.743 0.357 0.512
Au 2a 0.230 0.149 0.951
Au 2a 0.225 0.285 0.412
Au 2a 0.743 0.240 0.873
Ba has 20 neighbours at 3.31–3.88 Å; Zn has 9 or 11 neighbours at 2.60–3.72 Å; Au has 9 to 11 neighbours at 2.60–3.88 Å.

The relaxation of S7 on the coarser k-mesh, printed by the script:
step   energy/eV  volume/Å³  force/(eV/Å)  pressure/GPa  cycles
   1  -607.38765    348.623        0.1555         1.027      16
   2  -607.42097    351.137        0.0344         0.204      15
   3  -607.42246    352.471        0.0184        -0.004      13

VASP's OSZICAR for S7, on the final 6×4×4 k-mesh:
       N       E                     dE             d eps       ncg     rms          rms(c)
DAV:   1    -0.608817836627E+03   -0.60882E+03   -0.13917E+01 21448   0.640E+01    0.563E+00
DAV:   2    -0.607332105182E+03    0.14857E+01   -0.52286E+00 22720   0.799E+01    0.907E+00
DAV:   3    -0.607444120109E+03   -0.11201E+00   -0.17355E+00 26424   0.116E+01    0.800E+00
DAV:   4    -0.607463977662E+03   -0.19858E-01   -0.25589E-01 22512   0.103E+01    0.410E+00
DAV:   5    -0.607431768381E+03    0.32209E-01   -0.20397E-01 21176   0.159E+01    0.128E+00
DAV:   6    -0.607428246786E+03    0.35216E-02   -0.55844E-02 23992   0.671E+00    0.900E-01
DAV:   7    -0.607427978488E+03    0.26830E-03   -0.13614E-02 25088   0.164E+00    0.558E-01
DAV:   8    -0.607427973458E+03    0.50300E-05   -0.71964E-03 22448   0.225E+00    0.439E-01
DAV:   9    -0.607427502889E+03    0.47057E-03   -0.29766E-03 23744   0.147E+00    0.139E-01
DAV:  10    -0.607427606660E+03   -0.10377E-03   -0.11894E-03 22808   0.391E-01    0.974E-02
DAV:  11    -0.607427619808E+03   -0.13148E-04   -0.12606E-04 15896   0.109E-01    0.936E-02
DAV:  12    -0.607427618248E+03    0.15598E-05   -0.62787E-06  9664   0.552E-02
   1 F= -.60742762E+03 E0= -.60741454E+03  d E =-.261473E-01

S3, as DFT relaxed it:
P1; a 5.439, b 8.064, c 16.118, α 89.6, β 89.4, γ 89.0
Ba 0.644 0.626 0.375
Ba 0.151 0.109 0.617
Ba 0.581 0.625 0.874
Ba 0.117 0.143 0.130
Zn 0.397 0.247 0.315
Zn 0.879 0.745 0.691
Zn 0.389 0.508 0.570
Zn 0.889 0.004 0.434
Zn 0.889 0.514 0.573
Zn 0.871 0.238 0.815
Zn 0.377 0.738 0.179
Zn 0.862 0.513 0.056
Zn 0.862 0.007 0.932
Zn 0.353 0.016 0.934
Zn 0.361 0.238 0.815
Zn 0.880 0.735 0.176
Au 0.394 0.017 0.428
Au 0.887 0.229 0.321
Au 0.105 0.459 0.727
Au 0.659 0.276 0.497
Au 0.147 0.748 0.499
Au 0.156 0.376 0.447
Au 0.663 0.830 0.550
Au 0.615 0.976 0.249
Au 0.376 0.736 0.683
Au 0.617 0.372 0.695
Au 0.115 0.877 0.300
Au 0.362 0.510 0.066
Au 0.625 0.981 0.771
Au 0.654 0.428 0.199
Au 0.617 0.268 0.976
Au 0.101 0.793 0.022
Au 0.109 0.337 0.944
Au 0.604 0.875 0.054
Au 0.148 0.499 0.252
Au 0.120 0.921 0.803
Ba has 19 or 20 neighbours at 3.26–3.97 Å; Zn has 9 or 11 neighbours at 2.56–3.67 Å; Au has 9 to 11 neighbours at 2.56–3.97 Å.

The relaxation of S3 on the coarser k-mesh, printed by the script:
step    energy/eV  volume/Å³  force/(eV/Å)  pressure/GPa  cycles
   1  -1214.93106    698.544        0.1602         1.392      23
   2  -1214.99309    707.634        0.0243        -0.078      16
   3  -1214.99541    706.814         0.009        -0.092      17

VASP's OSZICAR for S3, on the final 6×4×2 k-mesh:
       N       E                     dE             d eps       ncg     rms          rms(c)
DAV:   1    -0.121551888396E+04   -0.12155E+04   -0.13640E+01 31544   0.377E+01    0.122E+01
DAV:   2    -0.121505148278E+04    0.46740E+00   -0.44253E+00 31976   0.421E+01    0.126E+01
DAV:   3    -0.121489709000E+04    0.15439E+00   -0.12824E+00 32912   0.175E+01    0.106E+01
DAV:   4    -0.121493860034E+04   -0.41510E-01   -0.44995E-01 30592   0.729E+00    0.832E+00
DAV:   5    -0.121495417891E+04   -0.15579E-01   -0.35392E-01 28120   0.140E+01    0.143E+00
DAV:   6    -0.121492467187E+04    0.29507E-01   -0.11276E-01 28784   0.883E+00    0.101E+00
DAV:   7    -0.121492613359E+04   -0.14617E-02   -0.50272E-02 31720   0.241E+00    0.502E-01
DAV:   8    -0.121492707827E+04   -0.94469E-03   -0.16125E-02 29936   0.135E+00    0.275E-01
DAV:   9    -0.121492725400E+04   -0.17572E-03   -0.25952E-03 30168   0.528E-01    0.299E-01
DAV:  10    -0.121492725882E+04   -0.48204E-05   -0.70948E-04 27880   0.468E-01    0.237E-01
DAV:  11    -0.121492714220E+04    0.11662E-03   -0.34420E-04 24048   0.470E-01    0.720E-02
DAV:  12    -0.121492714091E+04    0.12863E-05   -0.17649E-04 21928   0.156E-01    0.272E-02
DAV:  13    -0.121492715436E+04   -0.13446E-04   -0.14425E-04 21760   0.783E-02    0.273E-02
DAV:  14    -0.121492715592E+04   -0.15645E-05   -0.16609E-05 12688   0.360E-02
   1 F= -.12149272E+04 E0= -.12149001E+04  d E =-.540159E-01
